# Phonons of Ag3Hg in DFT: K7Na7Tl7Ag7Hg8O18

Calculated with VASP (r²SCAN+rVV10) and phonopy.

## The displacements

| Run | Atom | Displacement (Å) | Energy above the undisplaced cell (meV) | Restoring force over displacement (eV/Å²) | Electronic steps |
| --- | --- | --- | --- | --- | --- |
| 1 | Ag 1 | 0.0141 0.0141 0.0000 | 1.36 | 4.377 | 11 |
| 2 | Hg 49 | 0.0141 0.0141 0.0000 | 1.15 | 5.381 | 10 |
| 3 | Ag 1 | −0.0141 −0.0141 0.0000 | 1.36 | 4.375 | 11 |
| 4 | Hg 49 | −0.0141 −0.0141 0.0000 | 1.15 | 5.397 | 11 |

## The run that the report quotes

```
DAV:   5    -0.168008106970E+04    0.60136E-04   -0.19232E-03 28048   0.231E-01    0.156E-01
DAV:   6    -0.168008100750E+04    0.62204E-04   -0.55043E-04 31408   0.804E-02    0.785E-02
DAV:   7    -0.168008105535E+04   -0.47850E-04   -0.44415E-05 27240   0.195E-02    0.575E-02
DAV:   8    -0.168008111903E+04   -0.63679E-04   -0.19403E-05 19136   0.122E-02    0.840E-03
DAV:   9    -0.168008113879E+04   -0.19761E-04   -0.19198E-06 11016   0.117E-02    0.278E-03
DAV:  10    -0.168008114085E+04   -0.20642E-05   -0.27616E-06 11784   0.473E-03    0.201E-03
DAV:  11    -0.168008114067E+04    0.18341E-06   -0.12119E-06 10696   0.595E-03
   1 F= -.16800811E+04 E0= -.16800374E+04  d E =-.874419E-01
```

```
  FREE ENERGIE OF THE ION-ELECTRON SYSTEM (eV)
  ---------------------------------------------------
  free  energy   TOTEN  =     -1680.08114067 eV

  energy  without entropy=    -1679.99369873  energy(sigma->0) =    -1680.03741970
 POSITION                                       TOTAL-FORCE (eV/Angst)
 -----------------------------------------------------------------------------------
      2.07419      0.00000      2.07419        -0.009683      0.002818     -0.012215
      6.22257      0.00000      2.07419         0.000059      0.000107     -0.000140
     10.37095      0.00000      2.07419         0.000054      0.000086      0.000081
      6.22257      0.00000     -6.22257        -0.010116      0.002961      0.012905
     10.37095      4.14838     -6.22257        -0.000200     -0.000715     -0.000274
      6.22257      4.14838      2.07419        -0.000304     -0.000790      0.000307
     10.37095      4.14838      2.07419         0.000014     -0.000171     -0.000027
     14.51933      4.14838      2.07419         0.000021     -0.000066      0.000101
     10.37095      0.00000     -2.07419         0.000054      0.000086     -0.000081
      6.22257      0.00000      6.22257        -0.010116      0.002961     -0.012905
      2.07419      0.00000     -2.07419        -0.009683      0.002818      0.012215
      6.22257      0.00000     -2.07419         0.000059      0.000107      0.000140
     10.37095      4.14838     -2.07419         0.000014     -0.000171      0.000027
     14.51933      4.14838     -2.07419         0.000021     -0.000066     -0.000101
     10.37095      4.14838      6.22257        -0.000200     -0.000715      0.000274
      6.22257      4.14838     -2.07419        -0.000304     -0.000790     -0.000307
      8.29676      2.07419     -6.22257         0.002818     -0.009683     -0.012215
      4.14838      2.07419      2.07419        -0.000715     -0.000200     -0.000274
      8.29676      2.07419      2.07419         0.000086      0.000054      0.000081
     12.44514      2.07419      2.07419        -0.000171      0.000014     -0.000027
     16.59352      6.22257      2.07419         0.000107      0.000059     -0.000140
     12.44514      6.22257     -6.22257        -0.000790     -0.000304      0.000307
      8.29676      6.22257      2.07419         0.002961     -0.010116      0.012905
     12.44514      6.22257      2.07419        -0.000066      0.000021      0.000101
      8.29676      2.07419     -2.07419         0.000086      0.000054     -0.000081
     12.44514      2.07419     -2.07419        -0.000171      0.000014      0.000027
      8.29676      2.07419      6.22257         0.002818     -0.009683      0.012215
      4.14838      2.07419     -2.07419        -0.000715     -0.000200      0.000274
      8.29676      6.22257     -2.07419         0.002961     -0.010116     -0.012905
     12.44514      6.22257     -2.07419        -0.000066      0.000021     -0.000101
     16.59352      6.22257     -2.07419         0.000107      0.000059      0.000140
     12.44514      6.22257      6.22257        -0.000790     -0.000304     -0.000307
      2.07419      2.07419      0.00000        -0.021346     -0.021346      0.000000
      6.22257      2.07419      0.00000        -0.000030     -0.000007      0.000000
     10.37095      2.07419      0.00000         0.000127      0.000127      0.000000
     14.51933      2.07419     -0.00000         0.002696      0.002626      0.000000
     18.66771      6.22257     -0.00000        -0.000007     -0.000030      0.000000
      6.22257      6.22257      0.00000        -0.023662     -0.023662      0.000000
     10.37095      6.22257      0.00000         0.002626      0.002696      0.000000
     14.51933      6.22257      0.00000         0.000188      0.000188      0.000000
     10.37095      2.07419     -4.14838        -0.000179     -0.000179     -0.000662
      6.22257      2.07419      4.14838        -0.000038      0.000007     -0.000059
     10.37095      2.07419      4.14838        -0.000179     -0.000179      0.000662
      6.22257      2.07419     -4.14838        -0.000038      0.000007      0.000059
     10.37095      6.22257     -4.14838         0.000007     -0.000038     -0.000059
     14.51933      6.22257     -4.14838        -0.000226     -0.000226      0.000659
     10.37095      6.22257      4.14838         0.000007     -0.000038      0.000059
     14.51933      6.22257      4.14838        -0.000226     -0.000226     -0.000659
      8.28262      8.28262      0.00000         0.076323      0.076323      0.000000
      4.14838      0.00000      0.00000        -0.004017      0.000943      0.000000
      8.29676      0.00000      0.00000        -0.000637     -0.000637      0.000000
     12.44514      0.00000     -0.00000        -0.004348      0.000871      0.000000
     16.59352      4.14838     -0.00000         0.000943     -0.004017      0.000000
      4.14838      4.14838      0.00000         0.001046      0.001046      0.000000
      8.29676      4.14838      0.00000         0.000871     -0.004348      0.000000
     12.44514      4.14838      0.00000         0.000054      0.000054      0.000000
      8.29676      0.00000     -4.14838         0.000705      0.000705      0.000021
      4.14838      0.00000      4.14838         0.000541     -0.000259      0.000365
      8.29676      0.00000      4.14838         0.000705      0.000705     -0.000021
      4.14838      0.00000     -4.14838         0.000541     -0.000259     -0.000365
      8.29676      4.14838     -4.14838        -0.000259      0.000541      0.000365
     12.44514      4.14838     -4.14838        -0.000039     -0.000039     -0.000095
      8.29676      4.14838      4.14838        -0.000259      0.000541     -0.000365
     12.44514      4.14838      4.14838        -0.000039     -0.000039      0.000095
 -----------------------------------------------------------------------------------
    total drift:                               -0.000487     -0.000490     -0.000000
```

## Frequencies at the wave vectors that the supercell holds, in THz

(−0.250, 0.250, −0.250): 1.29 1.29 2.29 2.29 2.48 2.67 2.96 2.96 3.39 4.27 4.27 4.29

(0.500, 0.500, 0.500): 1.70 1.70 1.70 1.75 1.75 2.00 2.00 2.00 4.60 4.72 4.72 4.72

(0.000, 0.500, 0.500): 1.73 1.73 1.85 2.13 2.31 2.88 3.02 3.02 3.94 3.95 3.95 4.17

(0.000, 0.000, 0.500): 1.77 1.77 2.17 2.17 2.50 2.92 3.25 3.58 3.64 3.64 3.76 3.76
